# More states and competing phases in DFT: K3Na7Li8Si6O3F36

DFT here is VASP in r²SCAN+rVV10.

KNaLi4Si2OF12, as DFT relaxed it:
P1; a 5.149, b 5.529, c 9.327, α 94.2, β 102.6, γ 115.7
K 0.598 0.281 0.232
Na 0.161 0.986 0.794
Li 0.352 0.670 0.289
Li 0.741 0.818 0.032
Li 0.020 0.010 0.390
Li 0.248 0.472 0.571
Si 0.637 0.107 0.606
Si 0.965 0.413 0.939
O 0.900 0.240 0.769
F 0.080 0.198 0.029
F 0.362 0.949 0.426
F 0.210 0.369 0.370
F 0.420 0.251 0.641
F 0.322 0.629 0.943
F 0.617 0.213 0.958
F 0.849 0.644 0.877
F 0.042 0.600 0.119
F 0.808 0.929 0.544
F 0.822 0.366 0.523
F 0.699 0.817 0.229
F 0.411 0.825 0.665
K has 9 F at 2.58–2.94 Å; Na has 7 O/F at 2.21–2.60 Å; Li has 4 F at 1.80–2.07 Å; Si has 6 O/F at 1.66–1.81 Å.

The relaxation of KNaLi4Si2OF12 on the coarser k-mesh, printed by the script:
step   energy/eV  volume/Å³  force/(eV/Å)  pressure/GPa  cycles
   1  -153.01516    231.274        0.3578         1.118      11
   2  -153.01418    226.673        0.3781         2.011      12
   3  -153.04493    228.935        0.0479        -0.095      15
   4  -153.04587    229.154        0.0211        -0.042      13

VASP's OSZICAR for KNaLi4Si2OF12, on the final 5×5×3 k-mesh:
       N       E                     dE             d eps       ncg     rms          rms(c)
DAV:   1    -0.153088008503E+03   -0.15309E+03   -0.31245E+00  9304   0.146E+01    0.323E+00
DAV:   2    -0.153055498416E+03    0.32510E-01   -0.25978E-01 10856   0.554E+00    0.259E+00
DAV:   3    -0.153047939802E+03    0.75586E-02   -0.38983E-02 10952   0.165E+00    0.116E+00
DAV:   4    -0.153046743944E+03    0.11959E-02   -0.50644E-03 11368   0.606E-01    0.226E-01
DAV:   5    -0.153046514370E+03    0.22957E-03   -0.12787E-03 11400   0.282E-01    0.972E-02
DAV:   6    -0.153046328530E+03    0.18584E-03   -0.26670E-04 11288   0.136E-01    0.608E-02
DAV:   7    -0.153046182827E+03    0.14570E-03   -0.12940E-04 11136   0.116E-01    0.322E-02
DAV:   8    -0.153046182136E+03    0.69082E-06   -0.11243E-04 10656   0.779E-02    0.231E-02
DAV:   9    -0.153046176703E+03    0.54336E-05   -0.19237E-05  7240   0.434E-02
   1 F= -.15304618E+03 E0= -.15304618E+03  d E =-.415689E-34

Na4Li2Si2OF12, as DFT relaxed it:
P1; a 5.215, b 5.635, c 8.849, α 84.4, β 83.6, γ 66.8
Na 0.252 0.786 0.932
Na 0.503 0.176 0.060
Na 0.790 0.981 0.671
Na 0.468 0.564 0.526
Li 0.831 0.988 0.342
Li 0.200 0.187 0.452
Si 0.003 0.393 0.818
Si 0.871 0.555 0.165
O 0.040 0.459 0.993
F 0.156 0.601 0.736
F 0.854 0.171 0.879
F 0.681 0.633 0.799
F 0.325 0.143 0.814
F 0.746 0.318 0.199
F 0.972 0.815 0.149
F 0.167 0.361 0.253
F 0.562 0.757 0.094
F 0.113 0.908 0.463
F 0.973 0.325 0.634
F 0.540 0.164 0.484
F 0.730 0.666 0.343
Na has 4 or 7 O/F at 2.15–2.64 Å; Li has 4 or 5 F at 1.78–2.08 Å; Si has 6 O/F at 1.68–1.74 Å.

The relaxation of Na4Li2Si2OF12 on the coarser k-mesh, printed by the script:
step   energy/eV  volume/Å³  force/(eV/Å)  pressure/GPa  cycles
   1  -145.84478    240.535        0.3697          0.78      11
   2  -145.85068    235.754         0.387         1.715      11
   3  -145.88109    236.362        0.0499         0.096      14
   4  -145.88071    237.343        0.0497        -0.114      14
   5  -145.88252    237.161        0.0185        -0.035      14

VASP's OSZICAR for Na4Li2Si2OF12, on the final 5×5×3 k-mesh:
       N       E                     dE             d eps       ncg     rms          rms(c)
DAV:   1    -0.145901235550E+03   -0.14590E+03   -0.30895E+00  9432   0.169E+01    0.274E+00
DAV:   2    -0.145897881039E+03    0.33545E-02   -0.40688E-01 10328   0.667E+00    0.246E+00
DAV:   3    -0.145886627229E+03    0.11254E-01   -0.36126E-02 10704   0.219E+00    0.108E+00
DAV:   4    -0.145884003103E+03    0.26241E-02   -0.79180E-03 11744   0.851E-01    0.187E-01
DAV:   5    -0.145883174844E+03    0.82826E-03   -0.21435E-03 10720   0.412E-01    0.947E-02
DAV:   6    -0.145882802910E+03    0.37193E-03   -0.39329E-04 10504   0.191E-01    0.400E-02
DAV:   7    -0.145882566936E+03    0.23597E-03   -0.21100E-04 12032   0.199E-01    0.313E-02
DAV:   8    -0.145882543092E+03    0.23844E-04   -0.20661E-04 11392   0.117E-01    0.218E-02
DAV:   9    -0.145882551250E+03   -0.81575E-05   -0.57628E-05  8496   0.700E-02    0.131E-02
DAV:  10    -0.145882545737E+03    0.55129E-05   -0.35105E-06  5728   0.290E-02
   1 F= -.14588255E+03 E0= -.14588255E+03  d E =-.426132E-17

Na2SiOF4, as DFT relaxed it:
P21/c; a 7.855, b 5.426, c 9.544, α 90.0, β 116.8, γ 90.0
Na 4e 0.616 0.514 0.883
Na 4e 0.876 0.046 0.779
Si 4e 0.677 0.992 0.040
O 4e 0.501 0.289 0.480
F 4e 0.843 0.754 0.097
F 4e 0.852 0.197 0.050
F 4e 0.646 0.933 0.848
F 4e 0.241 0.553 0.263
Na has 6 or 7 O/F at 2.18–2.53 Å; Si has 6 O/F at 1.72–1.77 Å.

The relaxation of Na2SiOF4 on the coarser k-mesh, printed by the script:
step   energy/eV  volume/Å³  force/(eV/Å)  pressure/GPa  cycles
   1  -230.43764    370.891        0.3574         0.829      12
   2  -230.46198     363.52        0.3695         1.603      12
   3  -230.50495    362.036        0.0453         -0.09      13
   4  -230.50642    363.295        0.0389        -0.084      14

VASP's OSZICAR for Na2SiOF4, on the final 4×3×3 k-mesh:
       N       E                     dE             d eps       ncg     rms          rms(c)
DAV:   1    -0.230588559743E+03   -0.23059E+03   -0.48079E+00  5936   0.156E+01    0.304E+00
DAV:   2    -0.230530867788E+03    0.57692E-01   -0.56195E-01  6320   0.594E+00    0.313E+00
DAV:   3    -0.230516071595E+03    0.14796E-01   -0.51917E-02  6896   0.139E+00    0.217E+00
DAV:   4    -0.230509042348E+03    0.70292E-02   -0.12254E-02  6896   0.822E-01    0.480E-01
DAV:   5    -0.230506769748E+03    0.22726E-02   -0.57343E-03  6920   0.494E-01    0.152E-01
DAV:   6    -0.230506646549E+03    0.12320E-03   -0.14729E-03  6608   0.246E-01    0.101E-01
DAV:   7    -0.230506538456E+03    0.10809E-03   -0.13853E-04  6216   0.117E-01    0.642E-02
DAV:   8    -0.230506373877E+03    0.16458E-03   -0.13072E-04  5816   0.763E-02    0.238E-02
DAV:   9    -0.230506381351E+03   -0.74737E-05   -0.18141E-05  3464   0.428E-02
   1 F= -.23050638E+03 E0= -.23050638E+03  d E =-.336480E-21

KNaSiOF4, as DFT relaxed it:
P21/c; a 8.362, b 5.478, c 9.881, α 90.0, β 115.5, γ 90.0
K 4e 0.124 0.015 0.719
Na 4e 0.615 0.494 0.381
Si 4e 0.339 0.505 0.975
O 4e 0.499 0.214 0.508
F 4e 0.818 0.790 0.533
F 4e 0.182 0.731 0.950
F 4e 0.387 0.533 0.165
F 4e 0.754 0.987 0.720
K has 7 F at 2.49–2.94 Å; Na has 7 O/F at 2.18–2.56 Å; Si has 6 O/F at 1.72–1.75 Å.

The relaxation of KNaSiOF4 on the coarser k-mesh, printed by the script:
step   energy/eV  volume/Å³  force/(eV/Å)  pressure/GPa  cycles
   1  -251.09152    414.716        0.3476         0.842       9
   2  -251.10376    406.471        0.3486         1.589      13
   3  -251.14857    407.124        0.0285         0.014      14
   4  -251.14937    408.476        0.0149        -0.053      11

VASP's OSZICAR for KNaSiOF4, on the final 4×3×3 k-mesh:
       N       E                     dE             d eps       ncg     rms          rms(c)
DAV:   1    -0.251176268403E+03   -0.25118E+03   -0.57193E+00  5720   0.160E+01    0.329E+00
DAV:   2    -0.251162676554E+03    0.13592E-01   -0.35748E-01  6848   0.444E+00    0.313E+00
DAV:   3    -0.251156076514E+03    0.66000E-02   -0.36285E-02  7224   0.112E+00    0.217E+00
DAV:   4    -0.251151770812E+03    0.43057E-02   -0.21235E-02  6688   0.672E-01    0.237E-01
DAV:   5    -0.251151515232E+03    0.25558E-03   -0.27942E-03  6800   0.332E-01    0.223E-01
DAV:   6    -0.251151444149E+03    0.71083E-04   -0.55248E-04  7096   0.147E-01    0.795E-02
DAV:   7    -0.251151359554E+03    0.84595E-04   -0.76146E-05  5984   0.644E-02    0.369E-02
DAV:   8    -0.251151298819E+03    0.60735E-04   -0.15895E-05  4168   0.315E-02    0.547E-03
DAV:   9    -0.251151295822E+03    0.29966E-05   -0.16008E-05  3816   0.224E-02
   1 F= -.25115130E+03 E0= -.25115130E+03  d E =-.256596E-22
